# A search for the first reaction for S1: GdTlSnS4

Its self-consistent runs, the preliminary ones and those for corrections included. Energies and band edges depend on the cutoff and k-points, and different programs and functionals share no zero
| Program | Functional | Cutoff (eV) | Cell | Å³/atom | k-points | Energy (eV) | Pressure (GPa) | Largest force (eV/Å) |
| --- | --- | --- | --- | --- | --- | --- | --- | --- |
| VASP | r2scan+rvv10 (spin) | 500 | Sn1S2 | 24.405 | 12 | −41.48978 |  | 0.0023 |
| VASP | r2scan+rvv10 | 600 | Sn1S2 | 23.222 | 12 | −41.50571 | −0.036 | 0.0010 |
| VASP | r2scan+rvv10 | 600 | Sn1S2 | 23.222 | 40 | −41.52366 | −0.042 | 0.0206 |
| VASP | r2scan+rvv10 (spin) | 500 | Gd1Tl1S2 | 26.816 | 8 | −115.31315 |  | 0.0099 |
| VASP | r2scan+rvv10 (spin) | 600 | Gd1Tl1S2 | 26.364 | 8 | −115.31267 | 0.009 | 0.0003 |
| VASP | r2scan+rvv10 (spin) | 500 | Gd2Tl2S4 | 26.364 | 13 | −230.63573 |  | 0.0075 |
| VASP | r2scan+rvv10 (spin) | 500 | Gd1Tl1S2 | 26.364 | 10 | −115.31484 |  | 0.0019 |
| VASP | r2scan+rvv10 (spin) | 500 | Gd1Tl1S2 | 26.364 | 8 | −115.31919 |  | 0.0108 |
| VASP | r2scan+rvv10 (spin) | 500 | Gd2Tl2S4 | 26.364 | 5 | −230.63756 |  | 0.0075 |
| VASP | r2scan+rvv10 (spin) | 500 | Gd1Tl1S2 | 26.364 | 10 | −115.31837 |  | 0.0066 |
| VASP | r2scan+rvv10 (spin) | 500 | Gd2Tl2S4 | 26.364 | 21 | −230.63597 |  | 0.0062 |
| VASP | r2scan+rvv10 (spin) | 500 | Gd1Tl1S2 | 26.364 | 20 | −115.31458 |  | 0.0015 |
| VASP | r2scan+rvv10 (spin) | 600 | Gd1Tl1S2 | 26.364 | 32 | −115.33182 | −0.057 | 0.0052 |
| VASP | r2scan+rvv10 (spin) | 500 | Al4O6 | 8.514 | 13 | −95.09788 |  | 0.0294 |
| VASP | r2scan+rvv10 | 600 | Al4O6 | 8.441 | 10 | −95.10422 | 0.030 | 0.0027 |
| VASP | r2scan+rvv10 | 600 | Al4O6 | 8.441 | 32 | −95.10554 | 0.064 | 0.0028 |
| VASP | r2scan+rvv10 (spin) | 500 | La16Al8O36 | 15.839 | 4 | −949.13038 |  | 0.1890 |
| VASP | r2scan+rvv10 | 600 | La16Al8O36 | 15.655 | 3 | −949.21172 | 0.003 | 0.0233 |
| VASP | r2scan+rvv10 | 600 | La16Al8O36 | 15.655 | 11 | −949.21452 | −0.000 | 0.0227 |
| VASP | r2scan+rvv10 (spin) | 500 | La2Al2O6 | 10.780 | 10 | −143.44118 |  | 0.0311 |
| VASP | r2scan+rvv10 | 600 | La2Al2O6 | 10.819 | 6 | −143.43144 | 0.027 | 0.0013 |
| VASP | r2scan+rvv10 | 600 | La2Al2O6 | 10.819 | 32 | −143.44910 | −0.077 | 0.0095 |
| VASP | r2scan+rvv10 (spin) | 500 | La1Al1O3 | 10.781 | 10 | −71.71076 |  | 0.0000 |
| VASP | r2scan+rvv10 | 600 | La1Al1O3 | 10.777 | 8 | −71.70180 | 0.019 | 0.0000 |
| VASP | r2scan+rvv10 | 600 | La1Al1O3 | 10.777 | 28 | −71.71381 | −0.099 | 0.0000 |
| VASP | r2scan+rvv10 (spin) | 500 | La2Al2O6 | 10.781 | 13 | −143.44122 |  | 0.0446 |
| VASP | r2scan+rvv10 | 600 | La2Al2O6 | 10.818 | 8 | −143.43123 | −0.040 | 0.0072 |
| VASP | r2scan+rvv10 | 600 | La2Al2O6 | 10.818 | 38 | −143.44917 | −0.076 | 0.0059 |
| VASP | r2scan+rvv10 (spin) | 500 | Gd2S1O2 | 17.161 | 12 | −117.27811 |  | 0.0342 |
| VASP | r2scan+rvv10 (spin) | 600 | Gd2S1O2 | 16.973 | 9 | −117.29474 | 0.182 | 0.0055 |
| VASP | r2scan+rvv10 (spin) | 500 | Gd2S1O2 | 16.973 | 12 | −117.29298 |  | 0.0116 |
| VASP | r2scan+rvv10 (spin) | 500 | Gd2S1O2 | 16.973 | 12 | −117.28255 |  | 0.0050 |
| VASP | r2scan+rvv10 (spin) | 500 | Gd4S2O4 | 16.973 | 13 | −234.58802 |  | 0.0130 |
| VASP | r2scan+rvv10 (spin) | 500 | Gd2S1O2 | 16.973 | 14 | −117.28177 |  | 0.0051 |
| VASP | r2scan+rvv10 (spin) | 500 | Gd4S2O4 | 16.973 | 7 | −234.57309 |  | 0.0064 |
| VASP | r2scan+rvv10 (spin) | 500 | Gd4S2O4 | 16.973 | 13 | −234.58100 |  | 0.0102 |
| VASP | r2scan+rvv10 (spin) | 500 | Gd4S2O4 | 16.973 | 16 | −234.57485 |  | 0.0160 |
| VASP | r2scan+rvv10 (spin) | 600 | Gd2S1O2 | 16.973 | 38 | −117.31065 | −0.018 | 0.0072 |
| VASP | r2scan+rvv10 (spin) | 500 | La4Sn2S10 | 22.754 | 8 | −273.02650 |  | 0.1107 |
| VASP | r2scan+rvv10 | 600 | La4Sn2S10 | 22.490 | 8 | −273.04918 | 0.020 | 0.0108 |
| VASP | r2scan+rvv10 | 600 | La4Sn2S10 | 22.490 | 23 | −273.06852 | 0.019 | 0.0191 |
| VASP | r2scan+rvv10 | 600 | La4Sn2S10 | 22.490 | 18 | −273.06906 | 0.078 | 0.0191 |
| VASP | r2scan+rvv10 (spin) | 500 | Tl8Sn4S12 | 26.980 | 5 | −624.44091 |  | 0.1107 |
| VASP | r2scan+rvv10 | 600 | Tl8Sn4S12 | 26.089 | 4 | −624.52398 | 0.062 | 0.0196 |
| VASP | r2scan+rvv10 | 600 | Tl8Sn4S12 | 26.089 | 15 | −624.54278 | 0.093 | 0.0226 |
| VASP | r2scan+rvv10 (spin) | 500 | Tl4Sn4S10 | 26.769 | 6 | −395.08834 |  | 0.0662 |
| VASP | r2scan+rvv10 | 600 | Tl4Sn4S10 | 25.999 | 4 | −395.17117 | 0.018 | 0.0097 |
| VASP | r2scan+rvv10 | 600 | Tl4Sn4S10 | 25.999 | 16 | −395.15770 | 0.082 | 0.0252 |
